# A search for the first reaction for S99: Fr3Pd5

Its self-consistent runs, the preliminary ones and those for corrections included. Energies and band edges depend on the cutoff and k-points, and different programs and functionals share no zero
| Program | Functional | Cutoff (eV) | Cell | Å³/atom | k-points | Energy (eV) | Pressure (GPa) | Largest force (eV/Å) |
| --- | --- | --- | --- | --- | --- | --- | --- | --- |
| VASP | r2scan+rvv10 (spin) | 500 | Fr2Pd3 | 39.167 | 12 | −187.03340 |  | 0.0529 |
| VASP | r2scan+rvv10 | 600 | Fr2Pd3 | 34.993 | 18 | −187.04615 | 0.001 | 0.0167 |
| VASP | r2scan+rvv10 | 600 | Fr2Pd3 | 35.082 | 18 | −187.02482 | −0.026 | 0.0199 |
| VASP | r2scan+rvv10 (spin) | 500 | Fr2Pd3 | 35.082 | 43 | −187.02520 |  | 0.0616 |
| VASP | r2scan+rvv10 | 500 | Fr2Pd3 | 35.082 | 43 | −187.02520 |  | 0.0602 |
| VASP | r2scan+rvv10 | 600 | Fr2Pd3 | 35.082 | 82 | −187.09971 | −0.124 | 0.0605 |
| VASP | r2scan+rvv10 (spin) | 500 | Al4O6 | 8.514 | 13 | −95.09788 |  | 0.0294 |
| VASP | r2scan+rvv10 | 600 | Al4O6 | 8.441 | 10 | −95.10422 | 0.030 | 0.0027 |
| VASP | r2scan+rvv10 | 600 | Al4O6 | 8.441 | 32 | −95.10554 | 0.064 | 0.0028 |
| VASP | r2scan+rvv10 (spin) | 500 | La16Al8O36 | 15.839 | 4 | −949.13039 |  | 0.1908 |
| VASP | r2scan+rvv10 | 600 | La16Al8O36 | 15.650 | 3 | −949.21376 | −0.084 | 0.0101 |
| VASP | r2scan+rvv10 | 600 | La16Al8O36 | 15.650 | 11 | −949.21617 | 0.010 | 0.0041 |
| VASP | r2scan+rvv10 (spin) | 500 | La2Al2O6 | 10.780 | 10 | −143.44118 |  | 0.0311 |
| VASP | r2scan+rvv10 | 600 | La2Al2O6 | 10.820 | 6 | −143.43125 | −0.261 | 0.0112 |
| VASP | r2scan+rvv10 | 600 | La2Al2O6 | 10.820 | 32 | −143.44930 | −0.170 | 0.0012 |
| VASP | r2scan+rvv10 (spin) | 500 | La1Al1O3 | 10.781 | 10 | −71.71076 |  | 0.0000 |
| VASP | r2scan+rvv10 | 600 | La1Al1O3 | 10.777 | 8 | −71.70180 | 0.018 | 0.0000 |
| VASP | r2scan+rvv10 | 600 | La1Al1O3 | 10.777 | 28 | −71.71381 | −0.072 | 0.0000 |
| VASP | r2scan+rvv10 (spin) | 500 | La2Al2O6 | 10.781 | 13 | −143.44122 |  | 0.0446 |
| VASP | r2scan+rvv10 | 600 | La2Al2O6 | 10.818 | 8 | −143.43122 | −0.081 | 0.0049 |
| VASP | r2scan+rvv10 | 600 | La2Al2O6 | 10.818 | 38 | −143.44924 | −0.097 | 0.0053 |
| VASP | r2scan+rvv10 (spin) | 500 | La2O3 | 16.195 | 12 | −94.50095 |  | 0.1397 |
| VASP | r2scan+rvv10 | 600 | La2O3 | 16.242 | 9 | −94.50314 | −0.184 | 0.0099 |
| VASP | r2scan+rvv10 | 600 | La2O3 | 16.242 | 38 | −94.50380 | 0.001 | 0.0108 |
| VASP | r2scan+rvv10 (spin) | 500 | La1Pd5 | 18.479 | 12 | −138.00736 |  | 0.0000 |
| VASP | r2scan+rvv10 | 600 | La1Pd5 | 18.186 | 12 | −138.04959 | −0.018 | 0.0000 |
| VASP | r2scan+rvv10 (spin) | 500 | La1Pd5 | 18.186 | 28 | −137.99340 |  | 0.0000 |
| VASP | r2scan+rvv10 | 500 | La1Pd5 | 18.186 | 28 | −137.99340 |  | 0.0000 |
| VASP | r2scan+rvv10 | 600 | La1Pd5 | 18.186 | 50 | −138.04895 | 0.208 | 0.0000 |
| VASP | r2scan+rvv10 (spin) | 500 | Fr2Al2O4 | 17.506 | 8 | −182.41941 |  | 0.0000 |
| VASP | r2scan+rvv10 | 600 | Fr2Al2O4 | 17.039 | 4 | −182.43635 | 0.041 | 0.0000 |
| VASP | r2scan+rvv10 | 600 | Fr2Al2O4 | 17.039 | 10 | −182.43914 | 0.009 | 0.0000 |
| VASP | r2scan+rvv10 (spin) | 500 | La1Pd7 | 16.596 | 8 | −179.85546 |  | 0.0000 |
| VASP | r2scan+rvv10 (spin) | 600 | La1Pd7 | 16.387 | 8 | −179.94101 | −0.007 | 0.0000 |
| VASP | r2scan+rvv10 | 500 | La1Pd7 | 16.387 | 16 | −180.05813 |  | 0.0000 |
| VASP | r2scan+rvv10 (spin) | 500 | La1Pd7 | 16.387 | 16 | −180.05813 |  | 0.0000 |
| VASP | r2scan+rvv10 (spin) | 500 | La2Pd14 | 16.387 | 20 | −360.11623 |  | 0.0000 |
| VASP | r2scan+rvv10 (spin) | 500 | La2Pd14 | 16.387 | 16 | −360.11660 |  | 0.0000 |
| VASP | r2scan+rvv10 (spin) | 600 | La1Pd7 | 16.387 | 20 | −180.09203 | −0.117 | 0.0000 |
| VASP | r2scan+rvv10 (spin) | 600 | La1Pd7 | 16.387 | 20 | −180.09202 | −0.119 | 0.0000 |
| VASP | r2scan+rvv10 (spin) | 500 | Fr4Al4O8 | 17.506 | 10 | −364.83150 |  | 0.0081 |
| VASP | r2scan+rvv10 | 600 | Fr4Al4O8 | 17.054 | 8 | −364.87602 | −0.086 | 0.0238 |
| VASP | r2scan+rvv10 | 600 | Fr4Al4O8 | 17.054 | 20 | −364.87833 | −0.084 | 0.0237 |
| VASP | r2scan+rvv10 (spin) | 500 | Fr2La2O4 | 21.929 | 10 | −227.78983 |  | 0.4218 |
| VASP | r2scan+rvv10 | 600 | Fr2La2O4 | 21.522 | 8 | −227.83213 | −0.045 | 0.0012 |
| VASP | r2scan+rvv10 | 600 | Fr2La2O4 | 21.522 | 20 | −227.83740 | −0.034 | 0.0017 |
| VASP | r2scan+rvv10 (spin) | 500 | Fr21O3 | 101.151 | 4 | −1327.85092 |  | 0.1559 |
| VASP | r2scan+rvv10 | 600 | Fr21O3 | 86.860 | 4 | −1327.84016 | −0.007 | 0.0406 |
| VASP | r2scan+rvv10 | 600 | Fr21O3 | 86.860 | 9 | −1327.92864 | 0.003 | 0.0501 |
